# Thermal conductivity of the lattice: Li4Fe2SnBr14, polymorph S27

The DFT runs are in VASP (r²SCAN+rVV10).

The nominal charges in Li4Fe2SnBr14 are Li +1, Fe +3, Sn +4 and Br -1.

Thermal conductivity of the lattice of polymorph S27, from three-phonon and isotope scattering in the learned potential (phono3py, relaxation times, with the terms between branches)
| T (K) | Mean over directions (W/(m K)) | Share from coherence between branches |
| --- | --- | --- |
| 100 | 2.99 | 6% |
| 200 | 1.40 | 17% |
| 300 | 0.991 | 25% |
| 600 | 0.615 | 41% |
| 900 | 0.490 | 51% |

At 300 K, in W/(m K)
| Mean | Error bar | Along a | Along b | Along c | Mean with 30 nm grains |
| --- | --- | --- | --- | --- | --- |
| 0.99 | ±0.18 | 1.44 | 0.587 | 1.02 | 0.742 |

Sources of the error bar of S27, added in quadrature
| Source | Arithmetic | Change (W/(m K)) |
| --- | --- | --- |
| Mesh, carried on to an endless one | (0.991 − 0.931)/(∛(112/45) − 1) | 0.169 |
| Range of the constants | 0.911 − 0.931 | −0.020 |
| The potential against DFT, in the particle part | 0.739 × (0.99²/1.02^3.5 − 1) | −0.063 |
| The potential against DFT, in the coherence | 0.251 × (1/√1.02 − 1) | −0.002 |

Diffusivity κ/C and effusivity √(κC) of S27, from the mean conductivity and the harmonic heat capacity
| T (K) | κ (W/(m K)) | C (MJ/(m³ K)) | Diffusivity (mm²/s) | Effusivity (W √s/(m² K)) |
| --- | --- | --- | --- | --- |
| 100 | 2.99 | 1.15 | 2.61 | 1850 |
| 300 | 0.991 | 1.56 | 0.636 | 1240 |
| 600 | 0.615 | 1.62 | 0.380 | 1000 |

The modes of S27 at 300 K, with medians weighted by the heat carried as particles
| Median frequency (THz) | Speed (km/s) | Lifetime (ps) | Mean free path (nm) |
| --- | --- | --- | --- |
| 0.9 | 1.64 | 8.5 | 14 |

Anharmonicity of S27
| T (K) | Width ÷ frequency, capped at 100%, mean by heat capacity | Heat capacity in overdamped modes | Anharmonic share of the rms force |
| --- | --- | --- | --- |
| 100 | 1.8% | 0.0% | 21% |
| 300 | 7.9% | 0.0% | 36% |
| 600 | 16.3% | 0.0% | 48% |

The potential's forces over r²SCAN+rVV10's (with parallel spins, and no U), in a shaken cell of S27
| Part | Ratio | Rms miss |
| --- | --- | --- |
| Harmonic | 1.02 | 5% |
| Anharmonic | 0.99 | 8% |

Limits and warnings
The bar is the mean's alone, and covers the mesh and the range of the third-order constants, and the potential's difference from DFT. It doesn't cover the harmonic supercell's size, four-phonon scattering, the shift of frequencies with temperature or defects, which may matter more.
The potential has no spins, so magnetic order, its heat capacity and its coupling to the lattice are left out.
In S27 48% of the rms force at 600 K isn't harmonic, so its values at that temperature and above are rough.
For Li in S27 53% of the rms force isn't harmonic at 300 K, so that element's motion is rough from there.
No separate long-range electric term is added to the phonons, so the splitting of longitudinal from transverse optical modes is missing at Γ and rough near it.
The values are for a perfect crystal, and assume that the phase survives at each temperature.

Wall time and hardware
The test of anharmonicity, the third-order constants and phono3py's three runs, in the learned potential, for S27 (42 atoms in the cell): 1,024 s on one H100 and 20 CPU cores, both shared with up to five other calculations.
Three self-consistent points with forces in r²SCAN+rVV10 (VASP, without symmetry), for S27 (42 atoms in the cell): 47 min on 60 CPU cores.


The mesh misses the longest sound waves, which its part of the bar doesn't cover. In other structures that left the conductivity
  too low as a rule, most of all when cold. The Lorentzian lines also overstate the terms between branches, by up to 1% of the
  mean at 300 K in a rough test with damped oscillators, and by more when hot.